# Phonons of Cs3Rh2Cl9 in DFT: Cs2SrRhCl7

Calculated with VASP (r²SCAN+rVV10) and phonopy.

## The displacements

| Run | Atom | Displacement (Å) | Energy above the undisplaced cell (meV) | Restoring force over displacement (eV/Å²) | Electronic steps |
| --- | --- | --- | --- | --- | --- |
| 1 | Cl 1 | 0.0099 −0.0057 0.0164 | 1.13 | 5.462 | 10 |
| 2 | Cl 19 | 0.0173 −0.0100 0.0000 | 0.79 | 3.967 | 10 |
| 3 | Cl 19 | 0.0000 0.0000 0.0200 | 1.02 | 5.145 | 10 |
| 4 | Rh 55 | 0.0099 −0.0057 0.0164 | 4.23 | 20.766 | 13 |
| 5 | Cs 67 | 0.0099 −0.0057 0.0164 | 0.37 | 1.862 | 13 |
| 6 | Cs 73 | 0.0099 −0.0057 0.0164 | 0.38 | 1.755 | 13 |
| 7 | Cl 1 | −0.0099 0.0057 −0.0164 | 1.00 | 5.287 | 10 |
| 8 | Cl 19 | −0.0173 0.0100 0.0000 | 0.78 | 3.998 | 10 |
| 9 | Cl 19 | 0.0000 0.0000 −0.0200 | 1.07 | 5.399 | 10 |
| 10 | Rh 55 | −0.0099 0.0057 −0.0164 | 4.04 | 20.566 | 13 |
| 11 | Cs 67 | −0.0099 0.0057 −0.0164 | 0.37 | 1.861 | 13 |
| 12 | Cs 73 | −0.0099 0.0057 −0.0164 | 0.32 | 1.718 | 13 |

## The run that the report quotes

```
DAV:   7    -0.119222741990E+04   -0.14112E-03   -0.89175E-04  1280   0.637E-02    0.120E-01
DAV:   8    -0.119222746221E+04   -0.42312E-04   -0.87292E-05  1352   0.302E-02    0.611E-02
DAV:   9    -0.119222747199E+04   -0.97727E-05   -0.24529E-05  1112   0.169E-02    0.276E-02
DAV:  10    -0.119222746912E+04    0.28700E-05   -0.44910E-06   624   0.815E-03    0.175E-02
DAV:  11    -0.119222746410E+04    0.50183E-05   -0.26890E-06   560   0.736E-03    0.755E-03
DAV:  12    -0.119222746131E+04    0.27916E-05   -0.23944E-06   568   0.560E-03    0.348E-03
DAV:  13    -0.119222746111E+04    0.19983E-06   -0.14677E-06   544   0.544E-03
   1 F= -.11922275E+04 E0= -.11922275E+04  d E =-.236598E-45
```

```
  FREE ENERGIE OF THE ION-ELECTRON SYSTEM (eV)
  ---------------------------------------------------
  free  energy   TOTEN  =     -1192.22746111 eV

  energy  without entropy=    -1192.22746111  energy(sigma->0) =    -1192.22746111
 POSITION                                       TOTAL-FORCE (eV/Angst)
 -----------------------------------------------------------------------------------
      0.00000      5.97795     13.33610         0.000022      0.010190     -0.000642
      7.13198      5.97795     13.33610         0.000030      0.009817     -0.000392
      3.56599     -0.19852     13.33610         0.000019      0.009924     -0.000589
      9.08690     -2.98898     13.33610        -0.008814     -0.005114     -0.000642
      5.52091      3.18750     13.33610        -0.008585     -0.004978     -0.000589
      1.95492      9.36397     13.33610        -0.008486     -0.004935     -0.000392
      1.61107      3.18750     13.33610         0.008643     -0.004990     -0.000520
      8.74305      3.18750     13.33610         0.008891     -0.005167     -0.000711
      5.17706     -2.98898     13.33610         0.008921     -0.005116     -0.000711
      3.56599      0.19852      4.44537         0.014645     -0.050059      0.040558
      0.00000      6.37500      4.44537        -0.000092     -0.010747      0.001478
      7.13198      6.37500      4.44537         0.000036     -0.011430      0.001224
      5.17706      2.98898      4.44537         0.050675      0.012347      0.040558
      1.61107      9.16545      4.44537         0.009916      0.005683      0.001224
      8.74305     -3.18750      4.44537         0.009262      0.005453      0.001478
      1.95492      2.98898      4.44537        -0.001814      0.001047      0.020623
      9.08690      2.98898      4.44537        -0.009935      0.005579      0.001221
      5.52091     -3.18750      4.44537        -0.009799      0.005814      0.001221
      0.00000      2.20583     16.16948        -0.000181      0.000434     -0.000374
      7.13198      2.20583     16.16948         0.000174     -0.000040      0.000304
      3.56599      8.38230     16.16948         0.000021      0.000455     -0.000070
      1.65569      5.07356     16.16948        -0.000466     -0.000060     -0.000374
      8.78766      5.07356     16.16948        -0.000384     -0.000246     -0.000070
      5.22167     -1.10291     16.16948         0.000122     -0.000131      0.000304
      9.04228     -1.10291     16.16948         0.000178     -0.000103     -0.000279
      5.47629      5.07356     16.16948         0.000998     -0.000238     -0.000468
      1.91030     -1.10291     16.16948         0.000705     -0.000746     -0.000468
      3.56599      3.97065      1.61198         0.019089     -0.081232      0.084803
      0.00000     10.14712      1.61198         0.000052     -0.001890      0.001212
      7.13198     -2.20583      1.61198        -0.000203     -0.001154      0.001139
      1.91030      1.10291      1.61198         0.079893      0.024085      0.084803
      9.04228      1.10291      1.61198         0.000898      0.000753      0.001139
      5.47629      7.27939      1.61198         0.001663      0.000900      0.001212
      5.22167      1.10291      1.61198         0.022897     -0.013220      0.030128
      1.65569      7.27939      1.61198        -0.001140      0.000999      0.001042
      8.78766     -5.07356      1.61198        -0.001436      0.000488      0.001042
      3.56599      3.97065      7.27875         0.000515     -0.002557     -0.003437
      0.00000     10.14712      7.27875         0.000082      0.000215      0.000423
      7.13198     -2.20583      7.27875        -0.000172      0.000109      0.000090
      1.91030      1.10291      7.27875         0.002472      0.000833     -0.003437
      9.04228      1.10291      7.27875        -0.000181      0.000094      0.000090
      5.47629      7.27939      7.27875        -0.000145     -0.000178      0.000423
      5.22167      1.10291      7.27875        -0.000819      0.000473     -0.000857
      1.65569      7.27939      7.27875         0.000056      0.000193      0.000296
      8.78766     -5.07356      7.27875        -0.000139     -0.000145      0.000296
      0.00000      2.20583     10.50271         0.000135     -0.000223     -0.000649
      7.13198      2.20583     10.50271        -0.000120      0.000004     -0.000666
      3.56599      8.38230     10.50271         0.000026      0.000125     -0.000681
      1.65569      5.07356     10.50271         0.000261     -0.000005     -0.000649
      8.78766      5.07356     10.50271        -0.000095     -0.000085     -0.000681
      5.22167     -1.10291     10.50271        -0.000063      0.000102     -0.000666
      9.04228     -1.10291     10.50271        -0.000040      0.000023     -0.000498
      5.47629      5.07356     10.50271        -0.000076     -0.000073     -0.000695
      1.91030     -1.10291     10.50271         0.000026      0.000103     -0.000695
      3.57588      2.05312      2.92522        -0.187563      0.108290     -0.359517
      0.00000      8.23530      2.90880        -0.000164      0.000083     -0.009108
      7.13198     -4.11765      2.90880        -0.000154      0.000101     -0.009108
      0.00000      4.11765     14.87266         0.000339     -0.000195      0.005850
      7.13198      4.11765     14.87266        -0.000658      0.000656      0.005579
      3.56599     -2.05883     14.87266        -0.000897      0.000242      0.005579
      0.00000      4.11765     11.79953         0.000017     -0.000010     -0.003115
      7.13198      4.11765     11.79953        -0.000038     -0.000073     -0.003058
      3.56599     -2.05883     11.79953         0.000044      0.000070     -0.003058
      3.56599      2.05883      5.98193        -0.001071      0.000619      0.063325
      0.00000      8.23530      5.98193         0.000047     -0.000371      0.003522
      7.13198     -4.11765      5.98193         0.000345      0.000145      0.003522
      0.00000      0.00000     13.33610         0.000098      0.000053      0.000726
      7.13198      0.00000     13.33610         0.000017     -0.000010      0.000540
      3.56599      6.17647     13.33610         0.000003     -0.000112      0.000726
      0.00000      0.00000      4.44537        -0.001132      0.000690     -0.003724
      7.13198      0.00000      4.44537         0.003281     -0.001894     -0.001622
      3.56599      6.17647      4.44537        -0.001164      0.000635     -0.003724
      3.56599      2.05883     16.41631        -0.001445      0.000834      0.002778
      0.00000      8.23530     16.41631         0.000178      0.000031     -0.001348
      7.13198     -4.11765     16.41631         0.000062     -0.000169     -0.001348
      0.00000      4.11765      1.36515         0.003811     -0.002200      0.001945
      7.13198      4.11765      1.36515        -0.002051      0.000400      0.000279
      3.56599     -2.05883      1.36515        -0.001372      0.001577      0.000279
      0.00000      4.11765      7.52558        -0.000628      0.000363     -0.001494
      7.13198      4.11765      7.52558         0.001648      0.000778      0.000064
      3.56599     -2.05883      7.52558         0.000150     -0.001817      0.000064
      3.56599      2.05883     10.25588         0.000064     -0.000037      0.003409
      0.00000      8.23530     10.25588         0.000037     -0.000049      0.002304
      7.13198     -4.11765     10.25588         0.000061     -0.000007      0.002304
 -----------------------------------------------------------------------------------
    total drift:                               -0.001547      0.000892     -0.003759
```

## Frequencies at the wave vectors that the supercell holds, in THz

(−0.333, −0.333, 0.000): 1.08 1.08 1.28 1.37 1.40 1.50 1.50 1.52 1.52 1.61 1.64 1.64 1.66 1.66 1.73 1.92 1.92 1.94 1.94 1.96 2.11 2.11 2.20 2.20 2.30 2.30 2.38 2.45 2.88 2.88 3.44 3.44 3.44 3.49 3.62 3.62 3.74 3.74 4.43 4.44 4.44 4.53 4.79 4.83 4.83 4.87 4.94 4.94 5.16 5.16 5.17 5.23 5.26 5.26 5.68 5.68 5.84 5.86 5.86 5.87 6.54 6.56 6.56 6.57 7.67 7.67 7.70 7.73 7.86 7.86 8.51 8.51 9.74 9.74 9.82 9.82 9.84 10.01 10.01 10.01 10.01 10.18 10.24 10.24

Further known sources of error: the electrons' incomplete convergence; the phonons' missing dipole–dipole term.
